# Excerpts of the DFT runs: SrNb5Pt3

Calculated with VASP (r²SCAN+rVV10).

SrNb5Pt3 is treated as an alloy, with no charges.

VASP, the last line of OSZICAR for every state that had DFT:
polymorph F1, state F1-1, 36 atoms: 1 F= -.12253776E+04 E0= -.12253203E+04  d E =-.114631E+00
    E0 / atoms = -1225.32030 / 36 = -34.03668 eV
polymorph F2, state F2-1, 36 atoms: 1 F= -.12251714E+04 E0= -.12251082E+04  d E =-.126525E+00
    E0 / atoms = -1225.10820 / 36 = -34.03078 eV
polymorph S16, state S16, 36 atoms: 1 F= -.12250109E+04 E0= -.12249634E+04  d E =-.950720E-01
    E0 / atoms = -1224.96340 / 36 = -34.02676 eV
polymorph F1, state F1-20, 36 atoms: 1 F= -.12249564E+04 E0= -.12249004E+04  d E =-.112004E+00
    E0 / atoms = -1224.90040 / 36 = -34.02501 eV
polymorph F2, state F2-4, 36 atoms: 1 F= -.12249470E+04 E0= -.12248911E+04  d E =-.111820E+00
    E0 / atoms = -1224.89110 / 36 = -34.02475 eV
polymorph F2, state F2-6, 36 atoms: 1 F= -.12248699E+04 E0= -.12248048E+04  d E =-.130318E+00
    E0 / atoms = -1224.80480 / 36 = -34.02236 eV
polymorph F2, state F2-20, 36 atoms: 1 F= -.12247261E+04 E0= -.12246587E+04  d E =-.134865E+00
    E0 / atoms = -1224.65870 / 36 = -34.01830 eV
polymorph F1, state F1-SQS, 36 atoms: 1 F= -.12167503E+04 E0= -.12166775E+04  d E =-.145649E+00
    E0 / atoms = -1216.67750 / 36 = -33.79660 eV

VASP's OSZICAR for state F1-1:
       N       E                     dE             d eps       ncg     rms          rms(c)
DAV:   1    -0.194058142413E+04   -0.19406E+04   -0.16328E+03 26640   0.132E+02    0.171E+02
DAV:   2    -0.431878464710E+04   -0.23782E+04   -0.42783E+04 25764   0.226E+02    0.720E+02
DAV:   3    -0.260277958965E+04    0.17160E+04   -0.59356E+03 23440   0.236E+02    0.406E+02
DAV:   4    -0.120789074909E+04    0.13949E+04   -0.39357E+03 24072   0.100E+02    0.147E+02
DAV:   5    -0.123473799077E+04   -0.26847E+02   -0.18982E+03 22944   0.788E+01    0.111E+02
DAV:   6    -0.124870548051E+04   -0.13967E+02   -0.49166E+02 24520   0.422E+01    0.742E+01
DAV:   7    -0.123700634940E+04    0.11699E+02   -0.12910E+02 23960   0.240E+01    0.713E+01
DAV:   8    -0.123209821037E+04    0.49081E+01   -0.41203E+01 22520   0.137E+01    0.622E+01
DAV:   9    -0.123070209445E+04    0.13961E+01   -0.88336E+00 24616   0.793E+00    0.558E+01
DAV:  10    -0.123001421682E+04    0.68788E+00   -0.49460E+00 24208   0.663E+00    0.394E+01
DAV:  11    -0.122690086144E+04    0.31134E+01   -0.10662E+01 24880   0.848E+00    0.248E+01
DAV:  12    -0.122700206529E+04   -0.10120E+00   -0.10214E+01 24256   0.843E+00    0.227E+01
DAV:  13    -0.122586060260E+04    0.11415E+01   -0.21422E+00 21752   0.398E+00    0.219E+01
DAV:  14    -0.122588577273E+04   -0.25170E-01   -0.83206E-01 25028   0.222E+00    0.200E+01
DAV:  15    -0.122564739913E+04    0.23837E+00   -0.32474E-01 23432   0.145E+00    0.188E+01
DAV:  16    -0.122566628250E+04   -0.18883E-01   -0.49942E-01 24832   0.168E+00    0.139E+01
DAV:  17    -0.122547307619E+04    0.19321E+00   -0.29901E-01 24000   0.167E+00    0.116E+01
DAV:  18    -0.122547225255E+04    0.82364E-03   -0.76060E-02 23512   0.769E-01    0.889E+00
DAV:  19    -0.122545984705E+04    0.12405E-01   -0.25878E-02 22944   0.422E-01    0.780E+00
DAV:  20    -0.122542315644E+04    0.36691E-01   -0.29909E-02 24504   0.399E-01    0.662E+00
DAV:  21    -0.122541034324E+04    0.12813E-01   -0.18938E-02 24672   0.312E-01    0.578E+00
DAV:  22    -0.122539711057E+04    0.13233E-01   -0.13666E-02 24984   0.348E-01    0.433E+00
DAV:  23    -0.122538384933E+04    0.13261E-01   -0.25068E-02 25048   0.435E-01    0.253E+00
DAV:  24    -0.122538286534E+04    0.98399E-03   -0.81464E-03 23176   0.234E-01    0.208E+00
DAV:  25    -0.122538140286E+04    0.14625E-02   -0.15722E-03 24136   0.118E-01    0.179E+00
DAV:  26    -0.122538082957E+04    0.57329E-03   -0.60804E-04 23776   0.589E-02    0.153E+00
DAV:  27    -0.122537895067E+04    0.18789E-02   -0.22363E-03 24824   0.136E-01    0.969E-01
DAV:  28    -0.122537825828E+04    0.69238E-03   -0.17166E-03 25408   0.106E-01    0.595E-01
DAV:  29    -0.122537815603E+04    0.10226E-03   -0.41619E-04 19320   0.530E-02    0.511E-01
DAV:  30    -0.122537772600E+04    0.43003E-03   -0.80323E-04 20864   0.754E-02    0.292E-01
DAV:  31    -0.122537771264E+04    0.13358E-04   -0.44436E-04 23720   0.490E-02    0.230E-01
DAV:  32    -0.122537765284E+04    0.59802E-04   -0.23563E-04 22216   0.408E-02    0.142E-01
DAV:  33    -0.122537766842E+04   -0.15582E-04   -0.97959E-05 16904   0.261E-02    0.101E-01
DAV:  34    -0.122537763929E+04    0.29132E-04   -0.36540E-05 12536   0.212E-02    0.914E-02
DAV:  35    -0.122537763222E+04    0.70708E-05   -0.20950E-05 10704   0.150E-02
   1 F= -.12253776E+04 E0= -.12253203E+04  d E =-.114631E+00

VASP's OUTCAR for state F1-1, positions and forces, with the atoms in the order Sr Sr Sr Sr Nb Nb Nb Nb Nb Nb Nb Nb Nb Nb Nb Nb Nb Nb Nb Nb Nb Nb Nb Nb Pt Pt Pt Pt Pt Pt Pt Pt Pt Pt Pt Pt:
 POSITION                                       TOTAL-FORCE (eV/Angst)
 -----------------------------------------------------------------------------------
      6.41050      3.34021     13.89521        -0.004171      0.001986      0.007382
      3.22349      3.34296     13.89199         0.003864      0.004009      0.004770
      6.42667      6.68627     13.89239        -0.002612     -0.002474      0.013294
      3.20693      6.68215     13.88755         0.002214     -0.003889      0.010153
      1.64480      1.67113      8.45384        -0.001531     -0.000356      0.008292
      6.42247      3.33056     10.10180        -0.003328     -0.007845     -0.017644
      1.62536      1.67085      2.09937        -0.023678      0.000359     -0.042142
      6.42349      3.34741      3.68391         0.001824      0.013578     -0.053689
      1.67528      1.66949      5.14484         0.007206      0.003999      0.039199
      4.77246      1.67112      8.45485         0.002294     -0.002257      0.012200
      3.20948      3.35767     10.18464         0.003727      0.006307     -0.045617
      4.79354      1.66937      2.09581         0.022342      0.004414     -0.035145
      4.74050      1.66936      5.14452        -0.004314      0.003869      0.036859
      3.20881      3.33860      6.86499        -0.001216      0.003470     -0.041882
      1.58320      5.01180      8.37814        -0.002656     -0.002333      0.038602
      6.42492      6.69574     10.08949        -0.002161      0.014428     -0.024607
      1.55277      5.01259      1.97140        -0.003617     -0.003600     -0.004237
      6.42362      6.67965      3.68334        -0.000735     -0.013829     -0.045404
      1.51463      5.01376      5.30054        -0.005472     -0.002433      0.063891
      4.83469      5.01250      8.37899        -0.000297     -0.000946      0.039075
      3.20711      6.66936     10.17385         0.004995     -0.007190     -0.044140
      4.86429      5.01415      1.96949         0.000266     -0.004417     -0.002272
      4.90264      5.01391      5.30053         0.000682     -0.000833      0.062238
      3.20858      6.68818      6.86379         0.001158     -0.002667     -0.041753
      1.58794      1.66574     11.52663         0.000571     -0.001585      0.019477
      6.42520      3.24284      0.60888         0.000212     -0.003216     -0.009983
      6.42374      3.13648      6.86914        -0.000566      0.011480     -0.034620
      4.82881      1.65796     11.52971         0.000653      0.000953      0.021483
      3.20806      3.35845      0.64075         0.001280     -0.007914      0.013472
      3.20889      3.58560      3.69102         0.004580     -0.049572      0.023754
      1.55238      5.01713     11.51286         0.001294      0.003198      0.020304
      6.42969      0.09505      0.61004        -0.004865      0.006810     -0.011351
      6.42407      6.89181      6.86922        -0.001910     -0.015510     -0.033160
      4.86296      5.02557     11.51557        -0.000849     -0.000774      0.021616
      3.20582      6.66904      0.64273         0.001312      0.006765      0.009525
      3.20822      6.44212      3.69036         0.003504      0.048016      0.022058
 -----------------------------------------------------------------------------------
    total drift:                                0.003927     -0.001245      0.013344
